# A search for the easiest sulfiding for S420: KV12Ag2Au9O36

Its self-consistent runs, the preliminary ones and those for corrections included. Energies and band edges depend on the cutoff and k-points, and different programs and functionals share no zero
| Program | Functional | Cutoff (eV) | Cell | Å³/atom | k-points | Energy (eV) | Pressure (GPa) | Largest force (eV/Å) |
| --- | --- | --- | --- | --- | --- | --- | --- | --- |
| VASP | r2scan+rvv10 (spin) | 500 | Au4O6 | 13.332 | 12 | −233.86840 |  | 0.1084 |
| VASP | r2scan+rvv10 | 600 | Au4O6 | 12.980 | 10 | −233.91433 | 0.122 | 0.0067 |
| VASP | r2scan+rvv10 | 600 | Au4O6 | 12.980 | 44 | −233.91461 | 0.139 | 0.0080 |
| VASP | r2scan+rvv10 (spin) | 500 | V4O10 | 18.057 | 10 | −154.86700 |  | 1.0012 |
| VASP | r2scan+rvv10 | 600 | V4O10 | 12.317 | 6 | −155.90969 | −0.141 | 0.0264 |
| VASP | r2scan+rvv10 | 600 | V4O10 | 12.322 | 8 | −155.91109 | 0.005 | 0.0062 |
| VASP | r2scan+rvv10 | 600 | V4O10 | 12.322 | 33 | −155.91140 | −0.001 | 0.0115 |
| VASP | r2scan+rvv10 (spin) | 500 | V6Ag2O16 | 12.396 | 8 | −278.84532 |  | 0.8063 |
| VASP | r2scan+rvv10 | 600 | V6Ag2O16 | 12.107 | 8 | −279.06996 | 0.001 | 0.0063 |
| VASP | r2scan+rvv10 | 600 | V6Ag2O16 | 12.107 | 36 | −279.07089 | −0.020 | 0.0052 |
| VASP | r2scan+rvv10 (spin) | 500 | V6Ag2O16 | 12.107 | 18 | −278.92003 |  | 0.0214 |
| VASP | r2scan+rvv10 | 500 | V6Ag2O16 | 12.107 | 18 | −278.92004 |  | 0.0209 |
| VASP | r2scan+rvv10 | 600 | V6Ag2O16 | 12.107 | 28 | −279.07045 | −0.020 | 0.0057 |
| VASP | r2scan+rvv10 (spin) | 500 | K2V6O16 | 13.277 | 9 | −264.77650 |  | 0.9135 |
| VASP | r2scan+rvv10 | 600 | K2V6O16 | 12.805 | 6 | −264.98986 | −0.009 | 0.0389 |
| VASP | r2scan+rvv10 | 600 | K2V6O16 | 12.805 | 26 | −264.98995 | −0.016 | 0.0389 |
| VASP | r2scan+rvv10 | 600 | S1H2 | 650.000 | 1 | −14.82476 | −0.001 | 0.0001 |
| VASP | r2scan+rvv10 | 600 | S1H2 | 650.000 | 1 | −14.82476 | −0.001 | 0.0002 |
| VASP | r2scan+rvv10 | 600 | O1H2 | 650.000 | 1 | −15.06426 | −0.002 | 0.0012 |
| VASP | r2scan+rvv10 | 600 | O1H2 | 650.000 | 1 | −15.06427 | −0.002 | 0.0012 |
| VASP | r2scan+rvv10 (spin) | 500 | Ag1Au3 | 17.686 | 10 | −167.12751 |  | 0.0000 |
| VASP | r2scan+rvv10 | 600 | Ag1Au3 | 17.173 | 10 | −167.26592 | −0.050 | 0.0000 |
| VASP | r2scan+rvv10 (spin) | 500 | Ag1Au3 | 17.173 | 28 | −167.25252 |  | 0.0000 |
| VASP | r2scan+rvv10 | 500 | Ag1Au3 | 17.173 | 28 | −167.25252 |  | 0.0000 |
| VASP | r2scan+rvv10 | 600 | Ag1Au3 | 17.173 | 70 | −167.28476 | −0.105 | 0.0000 |
| VASP | r2scan+rvv10 (spin) | 500 | Ag1Au7 | 17.760 | 8 | −364.59059 |  | 0.0000 |
| VASP | r2scan+rvv10 | 600 | Ag1Au7 | 17.318 | 8 | −364.68703 | −0.033 | 0.0000 |
| VASP | r2scan+rvv10 (spin) | 500 | Ag1Au7 | 17.318 | 16 | −364.86104 |  | 0.0000 |
| VASP | r2scan+rvv10 | 500 | Ag1Au7 | 17.318 | 16 | −364.86104 |  | 0.0000 |
| VASP | r2scan+rvv10 | 600 | Ag1Au7 | 17.318 | 20 | −364.96499 | −0.861 | 0.0000 |
| VASP | r2scan+rvv10 (spin) | 500 | Au2S2 | 21.558 | 20 | −114.87261 |  | 0.0200 |
| VASP | r2scan+rvv10 | 600 | Au2S2 | 21.777 | 13 | −114.86452 | 0.004 | 0.0130 |
| VASP | r2scan+rvv10 | 600 | Au2S2 | 21.683 | 20 | −114.88303 | 0.021 | 0.0105 |
| VASP | r2scan+rvv10 | 600 | Au2S2 | 21.683 | 69 | −114.88907 | 0.028 | 0.0173 |
| VASP | r2scan+rvv10 (spin) | 500 | V2O4 | 9.779 | 15 | −70.80992 |  | 0.0015 |
| VASP | r2scan+rvv10 (spin) | 600 | V2O4 | 9.656 | 24 | −70.82915 | 0.282 | 0.0129 |
| VASP | r2scan+rvv10 | 500 | V2O4 | 9.656 | 36 | −70.33132 |  | 0.1466 |
| VASP | r2scan+rvv10 (spin) | 500 | V2O4 | 9.656 | 36 | −70.79242 |  | 0.0370 |
| VASP | r2scan+rvv10 (spin) | 500 | V2O4 | 9.656 | 36 | −70.51815 |  | 0.0458 |
| VASP | r2scan+rvv10 (spin) | 500 | V4O8 | 9.656 | 20 | −141.09201 |  | 0.5440 |
| VASP | r2scan+rvv10 (spin) | 500 | V4O8 | 9.656 | 28 | −141.24445 |  | 0.0780 |
| VASP | r2scan+rvv10 (spin) | 500 | V4O8 | 9.656 | 18 | −141.09712 |  | 0.4985 |
| VASP | r2scan+rvv10 (spin) | 500 | V2O4 | 9.656 | 36 | −70.79461 |  | 0.0437 |
| VASP | r2scan+rvv10 (spin) | 600 | V4O8 | 9.644 | 15 | −141.08276 | 0.134 | 0.0162 |
| VASP | r2scan+rvv10 (spin) | 600 | V2O4 | 9.656 | 90 | −70.82967 | 0.245 | 0.0396 |
| VASP | r2scan+rvv10 (spin) | 600 | V4O8 | 9.644 | 50 | −141.08182 | 0.154 | 0.0178 |
| VASP | r2scan+rvv10 (spin) | 600 | V4O8 | 9.704 | 15 | −141.38358 | 0.290 | 0.0305 |
| VASP | r2scan+rvv10 (spin) | 600 | V4O8 | 9.704 | 30 | −141.38595 | 0.299 | 0.0263 |
| VASP | r2scan+rvv10 (spin) | 500 | V8S8O44 | 13.660 | 4 | −555.67800 |  | 1.1650 |
| VASP | r2scan+rvv10 | 600 | V8S8O44 | 13.330 | 4 | −556.24093 | −0.028 | 0.0236 |
| VASP | r2scan+rvv10 | 600 | V8S8O44 | 13.330 | 11 | −556.24116 | −0.085 | 0.0255 |
| VASP | r2scan+rvv10 (spin) | 500 | K4V4S8O36 | 14.619 | 4 | −463.46570 |  | 1.0287 |
| VASP | r2scan+rvv10 | 600 | K4V4S8O36 | 13.243 | 4 | −464.60707 | 0.004 | 0.0191 |
| VASP | r2scan+rvv10 | 600 | K4V4S8O36 | 13.243 | 12 | −464.60908 | −0.040 | 0.0182 |
| VASP | r2scan+rvv10 (spin) | 500 | V2O4 | 9.792 | 20 | −70.80802 |  | 0.0071 |
| VASP | r2scan+rvv10 (spin) | 600 | V2O4 | 9.671 | 35 | −70.82908 | −0.099 | 0.0090 |
| VASP | r2scan+rvv10 | 500 | V2O4 | 9.671 | 52 | −70.32612 |  | 0.0053 |
| VASP | r2scan+rvv10 (spin) | 500 | V2O4 | 9.671 | 52 | −70.78714 |  | 0.0175 |
| VASP | r2scan+rvv10 (spin) | 500 | V2O4 | 9.671 | 52 | −70.46719 |  | 0.0710 |
| VASP | r2scan+rvv10 (spin) | 500 | V4O8 | 9.671 | 30 | −141.09728 |  | 0.4043 |
| VASP | r2scan+rvv10 (spin) | 500 | V2O4 | 9.671 | 54 | −70.79001 |  | 0.0583 |
| VASP | r2scan+rvv10 (spin) | 500 | V4O8 | 9.671 | 40 | −141.23201 |  | 0.0415 |
| VASP | r2scan+rvv10 (spin) | 500 | V4O8 | 9.671 | 27 | −141.10812 |  | 0.3626 |
| VASP | r2scan+rvv10 (spin) | 500 | V2O4 | 9.671 | 54 | −70.79463 |  | 0.0489 |
| VASP | r2scan+rvv10 (spin) | 600 | V2O4 | 9.671 | 141 | −70.83120 | −0.152 | 0.0787 |
| VASP | r2scan+rvv10 (spin) | 500 | V2O4 | 9.738 | 25 | −70.80844 |  | 0.0448 |
| VASP | r2scan+rvv10 (spin) | 600 | V2O4 | 9.656 | 46 | −70.82906 | 0.246 | 0.0178 |
| VASP | r2scan+rvv10 | 500 | V2O4 | 9.656 | 70 | −70.33097 |  | 0.1453 |
| VASP | r2scan+rvv10 (spin) | 500 | V2O4 | 9.656 | 70 | −70.79241 |  | 0.0376 |
| VASP | r2scan+rvv10 (spin) | 500 | V2O4 | 9.656 | 70 | −70.51815 |  | 0.0496 |
| VASP | r2scan+rvv10 (spin) | 500 | V4O8 | 9.656 | 40 | −141.09313 |  | 0.5510 |
| VASP | r2scan+rvv10 (spin) | 500 | V4O8 | 9.656 | 35 | −141.24400 |  | 0.0773 |
| VASP | r2scan+rvv10 (spin) | 500 | V4O8 | 9.656 | 35 | −141.07035 |  | 0.3686 |
| VASP | r2scan+rvv10 (spin) | 600 | V4O8 | 9.716 | 26 | −141.38623 | −0.010 | 0.0136 |
| VASP | r2scan+rvv10 (spin) | 600 | V2O4 | 9.656 | 216 | −70.83082 | 0.202 | 0.0511 |
| VASP | r2scan+rvv10 (spin) | 600 | V4O8 | 9.716 | 65 | −141.38589 | −0.013 | 0.0140 |
